# A shear to the peak of the stress for S8: In4TeCl16

Its self-consistent runs, the preliminary ones and those for corrections included. Energies and band edges depend on the cutoff and k-points, and different programs and functionals share no zero. A gap that is reported also takes in k-points off these meshes
| Program | Functional | Cutoff (eV) | Cell | Å³/atom | k-points | Energy (eV) | Band edges on its mesh (eV) | Pressure (GPa) | Largest force (eV/Å) |
| --- | --- | --- | --- | --- | --- | --- | --- | --- | --- |
| Our DFT code | r2scan+rvv10 | 500 | In8Te2Cl32 | 30.026 | 6 | −93568.44368 | 1.3574 4.7645 | 0.000 | 0.0015 |
| Our DFT code | r2scan+rvv10 | 500 | In8Te2Cl32 | 30.026 | 13 | −93568.44367 | 1.3574 4.7194 | 0.000 | 0.0015 |
| Our DFT code | r2scan+rvv10 | 500 | In8Te2Cl32 | 30.026 | 6 | −93568.44126 | 1.3574 4.7621 | −0.000 | 0.0008 |
| Our DFT code | r2scan+rvv10 | 500 | In8Te2Cl32 | 30.326 | 6 | −93568.42840 | 1.2490 4.6608 | −0.155 | 0.0009 |
| Our DFT code | r2scan+rvv10 | 500 | In8Te2Cl32 | 30.326 | 6 | −93568.43015 | 1.2700 4.6776 | −0.145 | 0.0009 |
| Our DFT code | r2scan+rvv10 | 500 | In8Te2Cl32 | 30.326 | 6 | −93568.43544 | 1.2596 4.6876 | −0.068 | 0.0004 |
| Our DFT code | r2scan+rvv10 | 500 | In8Te2Cl32 | 30.028 | 6 | −93568.44126 | 1.3574 4.7621 | 0.000 | 0.0012 |
| Our DFT code | r2scan+rvv10 | 500 | In8Te2Cl32 | 30.034 | 6 | −93568.41034 | 1.3604 4.7553 | 0.021 | 0.0006 |
| Our DFT code | r2scan+rvv10 | 500 | In8Te2Cl32 | 30.137 | 6 | −93568.41097 | 1.3269 4.7299 | −0.003 | 0.0008 |
| Our DFT code | r2scan+rvv10 | 500 | In8Te2Cl32 | 30.126 | 6 | −93568.41097 | 1.3305 4.7331 | 0.000 | 0.0002 |
| Our DFT code | r2scan+rvv10 | 500 | In8Te2Cl32 | 30.257 | 6 | −93568.35929 | 1.3004 4.6998 | 0.033 | 0.0009 |
| Our DFT code | r2scan+rvv10 | 500 | In8Te2Cl32 | 30.380 | 6 | −93568.36020 | 1.2602 4.6697 | 0.003 | 0.0007 |
| Our DFT code | r2scan+rvv10 | 500 | In8Te2Cl32 | 30.381 | 6 | −93568.36025 | 1.2594 4.6689 | 0.001 | 0.0002 |
| Our DFT code | r2scan+rvv10 | 500 | In8Te2Cl32 | 30.077 | 6 | −93568.42964 | 1.3432 4.7472 | −0.005 | 0.0008 |
| Our DFT code | r2scan+rvv10 | 500 | In8Te2Cl32 | 30.056 | 6 | −93568.42967 | 1.3499 4.7526 | −0.000 | 0.0021 |
| Our DFT code | r2scan+rvv10 | 500 | In8Te2Cl32 | 30.191 | 6 | −93568.38223 | 1.3154 4.7156 | 0.016 | 0.0012 |
| Our DFT code | r2scan+rvv10 | 500 | In8Te2Cl32 | 30.253 | 6 | −93568.38246 | 1.2953 4.7007 | 0.002 | 0.0008 |
| Our DFT code | r2scan+rvv10 | 500 | In8Te2Cl32 | 30.092 | 6 | −93568.42098 | 1.3402 4.7426 | −0.001 | 0.0007 |
| Our DFT code | r2scan+rvv10 | 500 | In8Te2Cl32 | 30.190 | 6 | −93568.39665 | 1.3126 4.7167 | 0.000 | 0.0003 |
